# Inelastic neutron scattering: In2Ni3Si3, polymorph S33

The nominal charges in In2Ni3Si3 are In +3, Ni +2 and Si -4.

Inelastic neutron scattering of polymorph S33: peaks of a powder's coherent one-phonon spectrum at 20 K, from the learned potential's phonons, averaged over Q from 2 to 10 1/Å
A peak is a bin, 0.73 meV wide, that stands over three combined standard errors above the dip between it and any higher one. The search starts after the first bin that lies wholly above 0.1 THz, and at most the ten highest are listed.
| Energy (meV) | THz | S (fm² per meV and atom) | Standard error of S over ten batches of directions |
| --- | --- | --- | --- |
| 3.3 | 0.80 | 0.0830 | ±0.0044 |
| 8.4 | 2.04 | 0.2153 | ±0.0052 |
| 9.9 | 2.39 | 0.1341 | ±0.0032 |
| 12.8 | 3.10 | 0.1512 | ±0.0045 |
| 15.8 | 3.81 | 0.2496 | ±0.0041 |
| 20.2 | 4.88 | 0.1091 | ±0.0041 |
| 23.8 | 5.77 | 0.1103 | ±0.0047 |
| 25.3 | 6.12 | 0.1113 | ±0.0050 |
| 27.5 | 6.65 | 0.0830 | ±0.0022 |
| 29.0 | 7.01 | 0.1017 | ±0.0031 |

Limits and warnings
The bars cover the sampling alone. Incoherent scattering, absorption, scattering by several phonons and the modes' widths are left out, as is which Q and E an instrument can reach.
With the force constants interpolated between the supercell's own wave vectors, S33 has imaginary modes down to 0.22i THz, which are left out of any sum that meets them. At q = (−15/31, −4/31, −14/31) in the conventional cell's reciprocal axes, interpolation gives 0.22i THz, and a supercell that holds that wave vector gives 0.19i THz. So the potential has a weak instability there, and values that hang on the lowest modes are unsure.
In S33 40% of the rms force at 600 K isn't harmonic, so its values at that temperature and above are rough.
No separate long-range electric term is added to the phonons, so the splitting of longitudinal from transverse optical modes is missing at Γ and rough near it.
Neutrons are strongly absorbed by natural In, and that absorption is left out.

Wall time and hardware
The phonons, the pair distributions and the neutron spectra together, in the learned potential, for S33 (16 atoms in the cell): 33 s on one H100 and 20 CPU cores, both shared with up to five other calculations.
